# A pull to the peak of the stress for S2: HfMo3F22

Its self-consistent runs, the preliminary ones and those for corrections included. Energies and band edges depend on the cutoff and k-points, and different programs and functionals share no zero. A gap that is reported also takes in k-points off these meshes
| Program | Functional | Cutoff (eV) | Cell | Å³/atom | k-points | Energy (eV) | Band edges on its mesh (eV) | Pressure (GPa) | Largest force (eV/Å) |
| --- | --- | --- | --- | --- | --- | --- | --- | --- | --- |
| Our DFT code | r2scan+rvv10 | 500 | Hf2Mo6F44 | 13.597 | 10 | −96894.46709 | 0.4279 4.5937 | −0.000 | 0.0020 |
| Our DFT code | r2scan+rvv10 | 500 | Hf2Mo6F44 | 13.597 | 31 | −96894.46713 | 0.4293 4.5937 | 0.000 | 0.0019 |
| Our DFT code | r2scan+rvv10 | 500 | Hf2Mo6F44 | 13.656 | 14 | −96894.46227 | 0.3824 4.5482 | −0.060 | 0.0014 |
| Our DFT code | r2scan+rvv10 | 500 | Hf2Mo6F44 | 13.793 | 14 | −96894.45587 | 0.2600 4.4452 | −0.203 | 0.0016 |
| Our DFT code | r2scan+rvv10 | 500 | Hf2Mo6F44 | 13.793 | 14 | −96894.45710 | 0.2677 4.4346 | −0.203 | 0.0009 |
| Our DFT code | r2scan+rvv10 | 500 | Hf2Mo6F44 | 13.655 | 14 | −96894.46016 | 0.3838 4.5478 | −0.056 | 0.0021 |
| Our DFT code | r2scan+rvv10 | 500 | Hf2Mo6F44 | 13.655 | 14 | −96894.45897 | 0.3868 4.5486 | −0.062 | 0.0016 |
| Our DFT code | r2scan+rvv10 | 500 | Hf2Mo6F44 | 13.655 | 14 | −96894.45863 | 0.3841 4.5485 | −0.055 | 0.0020 |
| Our DFT code | r2scan+rvv10 | 500 | Hf2Mo6F44 | 13.666 | 14 | −96894.46247 | 0.3753 4.5391 | −0.071 | 0.0017 |
| Our DFT code | r2scan+rvv10 | 500 | Hf2Mo6F44 | 13.865 | 14 | −96894.40052 | 0.2324 4.3884 | −0.225 | 0.0012 |
| Our DFT code | r2scan+rvv10 | 500 | Hf2Mo6F44 | 13.877 | 14 | −96894.40082 | 0.2206 4.3805 | −0.236 | 0.0006 |
| Our DFT code | r2scan+rvv10 | 500 | Hf2Mo6F44 | 14.144 | 14 | −96894.24267 | 0.0367 4.1900 | −0.351 | 0.0012 |
| Our DFT code | r2scan+rvv10 | 500 | Hf2Mo6F44 | 14.163 | 14 | −96894.24296 | 0.0200 4.1777 | −0.368 | 0.0019 |
| Our DFT code | r2scan+rvv10 | 500 | Hf2Mo6F44 | 14.431 | 14 | −96894.03854 | −0.1635 3.9896 | −0.427 | 0.0005 |
| Our DFT code | r2scan+rvv10 | 500 | Hf2Mo6F44 | 14.439 | 14 | −96894.03888 | −0.1711 3.9851 | −0.434 | 0.0009 |
| Our DFT code | r2scan+rvv10 | 500 | Hf2Mo6F44 | 14.700 | 14 | −96893.81892 | −0.3449 3.8052 | −0.465 | 0.0011 |
| Our DFT code | r2scan+rvv10 | 500 | Hf2Mo6F44 | 14.683 | 14 | −96893.81991 | −0.3330 3.8181 | −0.452 | 0.0007 |
| Our DFT code | r2scan+rvv10 | 500 | Hf2Mo6F44 | 14.909 | 14 | −96893.61732 | −0.4710 3.6511 | −0.465 | 0.0004 |
| Our DFT code | r2scan+rvv10 | 500 | Hf2Mo6F44 | 14.793 | 14 | −96893.63274 | −0.3831 3.7130 | −0.384 | 0.0006 |
| Our DFT code | r2scan+rvv10 | 500 | Hf2Mo6F44 | 14.427 | 14 | −96893.66946 | 0.0168 3.8406 | −0.098 | 0.0007 |
| Our DFT code | r2scan+rvv10 | 500 | Hf2Mo6F44 | 14.130 | 14 | −96893.66853 | 0.4211 3.9393 | 0.181 | 0.0006 |
| Our DFT code | r2scan+rvv10 | 500 | Hf2Mo6F44 | 14.258 | 14 | −96893.69610 | 0.3073 3.8522 | 0.012 | 0.0011 |
| Our DFT code | r2scan+rvv10 | 500 | Hf2Mo6F44 | 14.208 | 14 | −96893.70337 | 0.4352 3.8311 | 0.061 | 0.0011 |
| Our DFT code | r2scan+rvv10 | 500 | Hf2Mo6F44 | 14.277 | 14 | −96893.70506 | 0.3710 3.7872 | −0.011 | 0.0011 |
| Our DFT code | r2scan+rvv10 | 500 | Hf2Mo6F44 | 14.289 | 14 | −96893.70538 | 0.3694 3.7742 | −0.024 | 0.0014 |
| Our DFT code | r2scan+rvv10 | 500 | Hf2Mo6F44 | 14.288 | 14 | −96893.70536 | 0.3785 3.7710 | −0.024 | 0.0019 |
| Our DFT code | r2scan+rvv10 | 500 | Hf2Mo6F44 | 14.284 | 14 | −96893.70534 | 0.3850 3.7722 | −0.019 | 0.0005 |
| Our DFT code | r2scan+rvv10 | 500 | Hf2Mo6F44 | 14.563 | 14 | −96893.92961 | −0.2543 3.9006 | −0.444 | 0.0015 |
| Our DFT code | r2scan+rvv10 | 500 | Hf2Mo6F44 | 14.798 | 14 | −96893.71432 | −0.4054 3.7359 | −0.459 | 0.0012 |
| Our DFT code | r2scan+rvv10 | 500 | Hf2Mo6F44 | 14.745 | 14 | −96893.71655 | −0.3668 3.7710 | −0.419 | 0.0006 |
| Our DFT code | r2scan+rvv10 | 500 | Hf2Mo6F44 | 14.714 | 14 | −96893.71751 | −0.3427 3.7910 | −0.396 | 0.0007 |
| Our DFT code | r2scan+rvv10 | 500 | Hf2Mo6F44 | 14.695 | 14 | −96893.71781 | −0.3271 3.8028 | −0.382 | 0.0021 |
